# Phonons of S37 in DFT: CsPoF3

Calculated with VASP (r²SCAN+rVV10) and phonopy.

## The displacements

| Run | Atom | Displacement (Å) | Energy above the undisplaced cell (meV) | Restoring force over displacement (eV/Å²) | Electronic steps |
| --- | --- | --- | --- | --- | --- |
| 1 | F 1 | 0.0002 0.0200 0.0002 | 1.31 | 6.161 | 14 |
| 2 | F 1 | −0.0086 0.0041 −0.0176 | 0.79 | 4.015 | 14 |
| 3 | F 1 | −0.0099 0.0054 0.0165 | 1.79 | 8.189 | 15 |
| 4 | F 5 | 0.0002 0.0200 0.0002 | 1.45 | 6.584 | 12 |
| 5 | F 5 | −0.0086 0.0041 −0.0176 | 0.70 | 3.477 | 12 |
| 6 | F 5 | −0.0099 0.0054 0.0165 | 0.42 | 2.142 | 14 |
| 7 | F 9 | 0.0002 0.0200 0.0002 | 1.44 | 6.336 | 12 |
| 8 | F 9 | −0.0086 0.0041 −0.0176 | 0.39 | 1.979 | 13 |
| 9 | F 9 | −0.0099 0.0054 0.0165 | 0.43 | 2.026 | 14 |
| 10 | F 13 | 0.0002 0.0200 0.0002 | 1.29 | 7.152 | 14 |
| 11 | F 13 | −0.0086 0.0041 −0.0176 | 0.80 | 3.714 | 16 |
| 12 | F 13 | −0.0099 0.0054 0.0165 | 0.54 | 2.635 | 12 |
| 13 | F 17 | 0.0002 0.0200 0.0002 | 1.35 | 6.352 | 12 |
| 14 | F 17 | −0.0086 0.0041 −0.0176 | 0.84 | 4.030 | 14 |
| 15 | F 17 | −0.0099 0.0054 0.0165 | 1.51 | 7.382 | 12 |
| 16 | F 21 | 0.0002 0.0200 0.0002 | 1.35 | 7.210 | 12 |
| 17 | F 21 | −0.0086 0.0041 −0.0176 | 0.56 | 2.411 | 14 |
| 18 | F 21 | −0.0099 0.0054 0.0165 | 0.51 | 2.828 | 12 |
| 19 | F 25 | 0.0002 0.0200 0.0002 | 0.54 | 3.433 | 15 |
| 20 | F 25 | −0.0086 0.0041 −0.0176 | 1.94 | 10.194 | 12 |
| 21 | F 25 | −0.0099 0.0054 0.0165 | 1.99 | 10.394 | 14 |
| 22 | F 29 | 0.0002 0.0200 0.0002 | 1.00 | 6.773 | 15 |
| 23 | F 29 | −0.0086 0.0041 −0.0176 | 0.88 | 5.511 | 12 |
| 24 | F 29 | −0.0099 0.0054 0.0165 | 0.76 | 4.322 | 12 |
| 25 | F 33 | 0.0002 0.0200 0.0002 | 0.75 | 5.220 | 15 |
| 26 | F 33 | −0.0086 0.0041 −0.0176 | 0.55 | 3.120 | 14 |
| 27 | F 33 | −0.0099 0.0054 0.0165 | 0.72 | 3.582 | 14 |
| 28 | F 37 | 0.0002 0.0200 0.0002 | 1.39 | 5.964 | 14 |
| 29 | F 37 | −0.0086 0.0041 −0.0176 | 0.71 | 2.704 | 12 |
| 30 | F 37 | −0.0099 0.0054 0.0165 | 0.61 | 3.781 | 13 |
| 31 | F 41 | 0.0002 0.0200 0.0002 | 0.69 | 3.277 | 15 |
| 32 | F 41 | −0.0086 0.0041 −0.0176 | 2.57 | 12.695 | 12 |
| 33 | F 41 | −0.0099 0.0054 0.0165 | 2.18 | 10.315 | 14 |
| 34 | F 45 | 0.0002 0.0200 0.0002 | 1.39 | 6.684 | 14 |
| 35 | F 45 | −0.0086 0.0041 −0.0176 | 1.10 | 5.637 | 14 |
| 36 | F 45 | −0.0099 0.0054 0.0165 | 0.90 | 4.408 | 13 |
| 37 | Cs 49 | 0.0002 0.0200 0.0002 | 0.46 | 2.443 | 12 |
| 38 | Cs 49 | −0.0086 0.0041 −0.0176 | 0.60 | 2.556 | 12 |
| 39 | Cs 49 | −0.0099 0.0054 0.0165 | 0.49 | 2.892 | 12 |
| 40 | Cs 53 | 0.0002 0.0200 0.0002 | 0.48 | 2.167 | 12 |
| 41 | Cs 53 | −0.0086 0.0041 −0.0176 | 0.57 | 2.602 | 14 |
| 42 | Cs 53 | −0.0099 0.0054 0.0165 | 0.46 | 2.333 | 16 |
| 43 | Cs 57 | 0.0002 0.0200 0.0002 | 0.48 | 2.337 | 16 |
| 44 | Cs 57 | −0.0086 0.0041 −0.0176 | 0.35 | 1.820 | 15 |
| 45 | Cs 57 | −0.0099 0.0054 0.0165 | 0.44 | 1.844 | 12 |
| 46 | Cs 61 | 0.0002 0.0200 0.0002 | 0.64 | 2.949 | 15 |
| 47 | Cs 61 | −0.0086 0.0041 −0.0176 | 0.48 | 1.933 | 12 |
| 48 | Cs 61 | −0.0099 0.0054 0.0165 | 0.32 | 1.904 | 16 |
| 49 | Po 65 | 0.0002 0.0200 0.0002 | 1.92 | 8.925 | 12 |
| 50 | Po 65 | −0.0086 0.0041 −0.0176 | 1.62 | 7.546 | 14 |
| 51 | Po 65 | −0.0099 0.0054 0.0165 | 1.56 | 7.907 | 16 |
| 52 | Po 69 | 0.0002 0.0200 0.0002 | 0.22 | 1.981 | 15 |
| 53 | Po 69 | −0.0086 0.0041 −0.0176 | 0.53 | 3.359 | 15 |
| 54 | Po 69 | −0.0099 0.0054 0.0165 | 1.08 | 4.215 | 13 |
| 55 | Po 73 | 0.0002 0.0200 0.0002 | 5.23 | 25.996 | 14 |
| 56 | Po 73 | −0.0086 0.0041 −0.0176 | 4.61 | 23.861 | 14 |
| 57 | Po 73 | −0.0099 0.0054 0.0165 | 4.48 | 21.401 | 16 |
| 58 | Po 77 | 0.0002 0.0200 0.0002 | 5.28 | 25.749 | 12 |
| 59 | Po 77 | −0.0086 0.0041 −0.0176 | 4.69 | 23.349 | 15 |
| 60 | Po 77 | −0.0099 0.0054 0.0165 | 4.69 | 24.332 | 14 |
| 61 | F 1 | −0.0002 −0.0200 −0.0002 | 1.18 | 6.283 | 14 |
| 62 | F 1 | 0.0086 −0.0041 0.0176 | 0.82 | 3.933 | 14 |
| 63 | F 1 | 0.0099 −0.0054 −0.0165 | 1.59 | 8.662 | 15 |
| 64 | F 5 | −0.0002 −0.0200 −0.0002 | 1.27 | 6.920 | 12 |
| 65 | F 5 | 0.0086 −0.0041 0.0176 | 0.69 | 3.422 | 14 |
| 66 | F 5 | 0.0099 −0.0054 −0.0165 | 0.44 | 2.102 | 12 |
| 67 | F 9 | −0.0002 −0.0200 −0.0002 | 1.19 | 6.617 | 14 |
| 68 | F 9 | 0.0086 −0.0041 0.0176 | 0.46 | 2.002 | 14 |
| 69 | F 9 | 0.0099 −0.0054 −0.0165 | 0.46 | 2.089 | 14 |
| 70 | F 13 | −0.0002 −0.0200 −0.0002 | 1.51 | 6.729 | 14 |
| 71 | F 13 | 0.0086 −0.0041 0.0176 | 0.69 | 3.665 | 12 |
| 72 | F 13 | 0.0099 −0.0054 −0.0165 | 0.54 | 2.684 | 15 |
| 73 | F 17 | −0.0002 −0.0200 −0.0002 | 1.13 | 5.995 | 14 |
| 74 | F 17 | 0.0086 −0.0041 0.0176 | 0.77 | 4.036 | 16 |
| 75 | F 17 | 0.0099 −0.0054 −0.0165 | 1.37 | 6.963 | 14 |
| 76 | F 21 | −0.0002 −0.0200 −0.0002 | 1.49 | 6.883 | 14 |
| 77 | F 21 | 0.0086 −0.0041 0.0176 | 0.44 | 2.489 | 14 |
| 78 | F 21 | 0.0099 −0.0054 −0.0165 | 0.65 | 2.717 | 14 |
| 79 | F 25 | −0.0002 −0.0200 −0.0002 | 0.82 | 3.352 | 16 |
| 80 | F 25 | 0.0086 −0.0041 0.0176 | 2.33 | 11.076 | 12 |
| 81 | F 25 | 0.0099 −0.0054 −0.0165 | 2.02 | 9.627 | 14 |
| 82 | F 29 | −0.0002 −0.0200 −0.0002 | 1.63 | 6.342 | 14 |
| 83 | F 29 | 0.0086 −0.0041 0.0176 | 1.29 | 5.316 | 15 |
| 84 | F 29 | 0.0099 −0.0054 −0.0165 | 0.97 | 4.278 | 12 |
| 85 | F 33 | −0.0002 −0.0200 −0.0002 | 1.19 | 5.041 | 12 |
| 86 | F 33 | 0.0086 −0.0041 0.0176 | 0.71 | 3.069 | 16 |
| 87 | F 33 | 0.0099 −0.0054 −0.0165 | 0.70 | 3.544 | 16 |
| 88 | F 37 | −0.0002 −0.0200 −0.0002 | 0.97 | 6.254 | 14 |
| 89 | F 37 | 0.0086 −0.0041 0.0176 | 0.34 | 2.670 | 14 |
| 90 | F 37 | 0.0099 −0.0054 −0.0165 | 0.88 | 3.856 | 14 |
| 91 | F 41 | −0.0002 −0.0200 −0.0002 | 0.62 | 3.276 | 14 |
| 92 | F 41 | 0.0086 −0.0041 0.0176 | 2.29 | 11.555 | 15 |
| 93 | F 41 | 0.0099 −0.0054 −0.0165 | 2.13 | 11.194 | 14 |
| 94 | F 45 | −0.0002 −0.0200 −0.0002 | 1.35 | 7.012 | 12 |
| 95 | F 45 | 0.0086 −0.0041 0.0176 | 1.20 | 5.854 | 14 |
| 96 | F 45 | 0.0099 −0.0054 −0.0165 | 0.89 | 4.472 | 14 |
| 97 | Cs 49 | −0.0002 −0.0200 −0.0002 | 0.54 | 2.465 | 16 |
| 98 | Cs 49 | 0.0086 −0.0041 0.0176 | 0.42 | 2.523 | 16 |
| 99 | Cs 49 | 0.0099 −0.0054 −0.0165 | 0.68 | 2.912 | 15 |
| 100 | Cs 53 | −0.0002 −0.0200 −0.0002 | 0.40 | 2.147 | 14 |
| 101 | Cs 53 | 0.0086 −0.0041 0.0176 | 0.48 | 2.619 | 14 |
| 102 | Cs 53 | 0.0099 −0.0054 −0.0165 | 0.47 | 2.324 | 14 |
| 103 | Cs 57 | −0.0002 −0.0200 −0.0002 | 0.45 | 2.315 | 14 |
| 104 | Cs 57 | 0.0086 −0.0041 0.0176 | 0.40 | 1.907 | 12 |
| 105 | Cs 57 | 0.0099 −0.0054 −0.0165 | 0.27 | 1.727 | 14 |
| 106 | Cs 61 | −0.0002 −0.0200 −0.0002 | 0.55 | 2.962 | 14 |
| 107 | Cs 61 | 0.0086 −0.0041 0.0176 | 0.28 | 1.781 | 12 |
| 108 | Cs 61 | 0.0099 −0.0054 −0.0165 | 0.45 | 1.985 | 12 |
| 109 | Po 65 | −0.0002 −0.0200 −0.0002 | 1.65 | 8.905 | 16 |
| 110 | Po 65 | 0.0086 −0.0041 0.0176 | 1.39 | 7.553 | 15 |
| 111 | Po 65 | 0.0099 −0.0054 −0.0165 | 1.60 | 7.869 | 14 |
| 112 | Po 69 | −0.0002 −0.0200 −0.0002 | 0.58 | 1.993 | 16 |
| 113 | Po 69 | 0.0086 −0.0041 0.0176 | 0.82 | 3.376 | 13 |
| 114 | Po 69 | 0.0099 −0.0054 −0.0165 | 0.66 | 4.306 | 12 |
| 115 | Po 73 | −0.0002 −0.0200 −0.0002 | 5.18 | 25.969 | 12 |
| 116 | Po 73 | 0.0086 −0.0041 0.0176 | 4.74 | 22.875 | 14 |
| 117 | Po 73 | 0.0099 −0.0054 −0.0165 | 4.29 | 22.434 | 14 |
| 118 | Po 77 | −0.0002 −0.0200 −0.0002 | 5.05 | 25.763 | 12 |
| 119 | Po 77 | 0.0086 −0.0041 0.0176 | 4.85 | 24.354 | 14 |
| 120 | Po 77 | 0.0099 −0.0054 −0.0165 | 4.79 | 23.041 | 14 |

## The run that the report quotes

```
DAV:   8    -0.168810217155E+04    0.52532E-03   -0.72269E-04  1480   0.953E-02    0.460E-02
DAV:   9    -0.168810204574E+04    0.12581E-03   -0.40992E-04  1544   0.840E-02    0.399E-02
DAV:  10    -0.168810204062E+04    0.51217E-05   -0.25387E-04  1440   0.464E-02    0.266E-02
DAV:  11    -0.168810203746E+04    0.31535E-05   -0.69962E-05  1320   0.389E-02    0.906E-03
DAV:  12    -0.168810203427E+04    0.31897E-05   -0.10971E-05   880   0.237E-02    0.301E-03
DAV:  13    -0.168810203815E+04   -0.38722E-05   -0.85301E-06   864   0.900E-03    0.374E-03
DAV:  14    -0.168810204027E+04   -0.21230E-05   -0.14849E-06   616   0.776E-03
   1 F= -.16881020E+04 E0= -.16881020E+04  d E =0.000000E+00
```

```
  FREE ENERGIE OF THE ION-ELECTRON SYSTEM (eV)
  ---------------------------------------------------
  free  energy   TOTEN  =     -1688.10204027 eV

  energy  without entropy=    -1688.10204027  energy(sigma->0) =    -1688.10204027
 POSITION                                       TOTAL-FORCE (eV/Angst)
 -----------------------------------------------------------------------------------
     -6.60736      7.48801      6.47131         0.005689     -0.002330     -0.008774
     -6.10003     10.35421     -5.12774         0.004891     -0.004639     -0.005779
     -6.54070     14.13037      6.52518         0.000469     -0.004607     -0.003377
     -6.16669      3.71184     -5.18161         0.002076     -0.002087     -0.005633
     -3.17980      3.82685     -5.22061        -0.005494     -0.004705     -0.001049
     -9.48515     10.40302     -5.52135        -0.003145     -0.004692      0.001474
     -3.11315     10.46922     -5.16674        -0.003023     -0.007602      0.003175
     -9.41850     17.04538     -5.46748        -0.005020     -0.006760      0.001055
     -7.06169      4.12267     10.58905        -0.008975     -0.017825      0.000421
     -6.55435      6.98887     -1.01000        -0.000969     -0.005016     -0.000620
     -6.99503     10.76503     10.64292         0.075574      0.106854     -0.023025
     -6.48770     13.63123     -0.95613        -0.007374     -0.010187     -0.001472
     -3.08807      4.09481     -1.11085         0.074390      0.110358      0.047973
     -9.39343     10.67097     -1.41159         0.010776      0.009734      0.002445
     -3.02142     10.73718     -1.05698         0.003639     -0.002794     -0.000060
     -9.32677     17.31334     -1.35772         0.004845      0.004791      0.002750
     -7.03195      7.79578     10.24652        -0.058834      0.092489      0.034336
     -6.52462     10.66198     -1.35253         0.004229     -0.005774      0.002514
     -6.96529     14.43815     10.30039         0.004974     -0.013280     -0.000358
     -6.59127      4.01962     -1.40640        -0.001244     -0.001925      0.001071
     -5.99758      7.48038     -5.38073         0.002831      0.006396      0.002916
     -6.43825     11.25654      6.27218        -0.000947      0.005149      0.006146
     -5.93092     14.12274     -5.32686         0.000389      0.003977      0.003501
     -6.50491      4.61418      6.21831         0.003742      0.004259      0.000882
     -1.56605      5.72743     -2.55844        -0.008048      0.054597     -0.014084
     -7.87140     12.30359     -2.85918        -0.007928      0.008036     -0.000632
     -1.49939     12.36979     -2.50457        -0.007932      0.003054     -0.000139
     -7.93806      5.66122     -2.91305        -0.007673      0.008103     -0.001558
     -3.12235      7.51281     -5.28844        -0.006756      0.017424     -0.001524
     -9.42770     14.08897     -5.58918        -0.009555      0.017750     -0.004295
     -3.05569     14.15517     -5.23457        -0.010312      0.016049     -0.006656
     -9.49436      7.44660     -5.64305        -0.007252      0.015803     -0.004795
     -6.85503     11.17313      1.34599         0.003963      0.013270     -0.000444
     -6.34770     14.03933    -10.25305         0.003235      0.011663     -0.001168
     -6.92169      4.53076      1.29212         0.002555      0.016979      0.000272
     -6.41436      7.39696    -10.30692         0.002898      0.036744      0.013907
     -5.05110      4.06737     -7.64359        -0.004151     -0.016723      0.005481
     -5.49178      7.84354      4.00932        -0.004931     -0.014556      0.006112
     -4.98444     10.70974     -7.58972        -0.001886     -0.012760      0.008206
     -5.42512     14.48591      4.06319        -0.003467     -0.016745      0.006900
     -4.52682     15.54071     -3.57833         0.003805     -0.002927     -0.004785
     -5.10081      6.03215      7.96684         0.009013     -0.002851     -0.004583
     -4.59348      8.89835     -3.63220         0.008745     -0.003045      0.004156
     -5.03415     12.67451      8.02072         0.003882     -0.003190      0.003849
     -3.01358     13.70585     -0.87463         0.000230     -0.011554      0.001551
     -9.45225      6.99728     -1.28311        -0.000167     -0.004350     -0.000958
     -3.08024      7.06349     -0.92850        -0.076190      0.111533     -0.038543
     -9.38559     13.63965     -1.22924        -0.006463      0.000066     -0.000331
     -1.58917      2.21053     -3.00338        -0.000008      0.017191      0.023103
     -7.89452      8.78669     -3.30412        -0.002173      0.001940      0.005199
     -1.52251      8.85289     -2.94951         0.002155      0.017703     -0.012817
     -7.82786     15.42905     -3.25025         0.002338      0.002403      0.005163
     -4.71122      5.66697     -3.23202         0.000293     -0.014323      0.001437
     -5.15189      9.44314      8.42089         0.002367     -0.014109      0.000915
     -4.64456     12.30934     -3.17815         0.001670      0.000978      0.001815
     -5.08523     16.08550      8.47476         0.001233      0.000797      0.002014
     -8.08257      9.34041      4.73387         0.003178     -0.003267     -0.002106
     -7.57523     12.20661     -6.86518         0.003063     -0.001119     -0.001217
     -8.01591     15.98278      4.78774         0.003037      0.000490     -0.001808
     -7.64189      5.56425     -6.91905         0.003414     -0.001451     -0.002780
    -11.24280      8.94749      0.00567        -0.010636      0.006175     -0.002498
     -4.87079      9.01369      0.36028        -0.009072      0.006375      0.008502
    -11.17614     15.58985      0.05954         0.010314      0.006904      0.008836
     -4.80413     15.65606      0.41415         0.012700      0.005459     -0.001538
     -5.59512     15.69646     -8.90915         0.002423     -0.004545      0.005689
     -6.16911      6.18790      2.63603         0.002555     -0.007122      0.004810
     -5.66178      9.05410     -8.96302        -0.007583     -0.023634     -0.004506
     -6.10245     12.83026      2.68990         0.001029     -0.006450      0.005260
     -9.68088     11.97344      2.20953         0.010898      0.010725     -0.009760
     -3.30887     12.03965      2.56415         0.009513      0.008024     -0.009716
     -9.74753      5.33108      2.15566         0.009719      0.008040     -0.010741
     -3.37553      5.39728      2.51027         0.011564      0.013823     -0.014725
     -1.66905      5.56021     -0.49876        -0.008064     -0.521057     -0.011303
     -7.97460     12.11637     -0.79967         0.002222     -0.004224     -0.007843
     -1.60259     12.18258     -0.44506         0.002872      0.026177     -0.006930
     -8.04126      5.47401     -0.85354         0.001574     -0.004198     -0.006692
     -4.63191      2.38102     -5.73570        -0.006114     -0.006480      0.008068
     -5.07258      6.15719      5.91722        -0.015479     -0.005122      0.009138
     -4.56525      9.02338     -5.68183        -0.014654     -0.003594     -0.004393
     -5.00592     12.79955      5.97109        -0.005452     -0.004664     -0.005027
 -----------------------------------------------------------------------------------
    total drift:                                0.000896      0.017497     -0.012769
```

## Frequencies at the wave vectors that the supercell holds, in THz

(0.250, 0.500, −0.250): 0.25 0.67 0.81 0.87 0.98 1.04 1.15 1.28 1.43 1.45 1.49 1.59 1.68 1.75 1.77 1.99 2.07 2.20 2.25 2.44 2.50 2.56 2.64 2.75 2.90 3.14 3.29 3.34 3.57 3.81 3.98 4.10 4.26 4.40 4.53 4.71 5.12 5.45 5.73 5.91 5.94 6.17 6.83 7.11 7.80 8.32 8.59 9.03 9.50 10.80 11.71 11.89 12.36 12.49 12.95 13.18 13.51 13.62 14.29 14.80

(0.500, 0.000, 0.500): 0.55 0.70 0.83 0.87 1.08 1.14 1.19 1.35 1.49 1.59 1.63 1.70 1.76 1.92 1.99 2.06 2.09 2.22 2.28 2.36 2.47 2.51 2.65 2.77 2.94 3.08 3.16 3.48 3.60 3.90 4.04 4.15 4.26 4.31 4.44 4.79 5.12 5.59 5.73 5.90 6.00 6.35 6.90 7.07 7.93 8.07 8.69 8.97 9.51 10.87 11.58 11.78 12.55 12.66 13.00 13.10 13.43 13.51 14.38 14.84

Further known sources of error: the electrons' incomplete convergence; the phonons' missing dipole–dipole term.
